# Charges and bonding: LaYb2Ge3F19, polymorph S16

The nominal charges in LaYb2Ge3F19 are La +3, Yb +2, Ge +4 and F -1.

Charges and bonding of LaYb2Ge3F19 in polymorph S16
Structure: S16 (Pc), 50 atoms
Spins: collinear, with opposed sublattices, the lowest order found in this cell; U − J: Yb 6.9 eV, as calculated in VASP for this composition, chosen within the range tried to match HSE06's gap
Method: Bader basins of the density in r²SCAN+U with rVV10, by critic2

Bader charges (e) and basin volumes (Å³), as each element's mean (± is the change with lighter settings and to HSE06, and at least 0.01)
La: +2.42 ± 0.04, nominal charge +3, volume 18.6
Yb: +2.40 ± 0.03, nominal charge +2, volume 11.7, sites from +2.39 to +2.41
Ge: +2.39 ± 0.02, nominal charge +4, volume 10.2, sites from +1.55 to +2.82
F: -0.76 ± 0.01, nominal charge -1, volume 14.3, sites from -0.78 to -0.74
Nominal charges are assumed with the formula, for every polymorph alike, and need not be this structure's oxidation states

Hirshfeld charges (e), as each element's mean
La +0.61, Yb +0.81, Ge +0.65, F -0.22

Least density on the line between neighbours (e/Å³), as a mean, with their mean distance and the ELF there
Ge–F: 0.82 at 1.82 Å, ELF 0.28
Yb–F: 0.38 at 2.26 Å, ELF 0.08
La–F: 0.34 at 2.44 Å, ELF 0.11

Range of the smooth density's electrostatic energy at the nuclei, among each element's sites (eV; not core levels: no exchange, correlation or one-centre terms)
La 0.00, Yb 0.21, Ge 1.91, F 1.33

Moments of 0.1 μB or more, in spheres (radii Yb 0.96 Å; the spin outside is missed, so projected moments can be larger)
Yb +0.99, -0.99, +0.99, -0.99

Wall time and hardware
r²SCAN+rVV10+U, self-consistent (for the charges; the 2 passes that it took to settle the electrons), in VASP at 600 eV, 50 atoms of S16 (Pc), 4 k-points, 295 bands: 2702 s on 60 CPU cores (Intel(R) Xeon(R) Processor)
r²SCAN+rVV10+U, ELF of converged orbitals (for the charges), in VASP at 600 eV, 50 atoms of S16 (Pc), 4 k-points, 300 bands: 9 s on 60 CPU cores (Intel(R) Xeon(R) Processor)
r²SCAN+U, self-consistent (for the charges' error bars; the 2 passes that it took to settle the electrons), in VASP at 500 eV, 50 atoms of S16 (Pc), 4 k-points, 292 bands: 2141 s on 16 CPU cores (AMD EPYC)
HSE06, self-consistent from converged r²SCAN+U orbitals (for the charges' error bars), in VASP at 500 eV, 50 atoms of S16 (Pc), 4 k-points, 264 bands: 7922 s on 16 CPU cores (AMD EPYC)
Bader basins in critic2, 50 atoms of S16 (Pc), grid 80×120×240: 4.8 s with 16 CPU threads (Intel(R) Xeon(R) Processor)
Hirshfeld charges in critic2, 50 atoms of S16 (Pc), grid 80×120×240: 12.5 s with 16 CPU threads (Intel(R) Xeon(R) Processor)
